# Powder patterns and thermal motion: Na4MnSiPt2Pb4CSeF36, polymorph S74

DFT here is VASP in r²SCAN+rVV10.

The nominal charges in Na4MnSiPt2Pb4CSeF36 are Na +1, Mn +4, Si +4, Pt +4, Pb +2, C +4, Se +4 and F -1.

Conventional cell of polymorph S74 at 300 K, from DFT's static cell and the learned potential's expansion by zero-point and thermal motion together
| Space group | a (Å) | b | c | α (°) | β | γ |
| --- | --- | --- | --- | --- | --- | --- |
| P1 | 9.302 | 9.428 | 9.849 | 106.9 | 111.3 | 100.3 |

Its highest X-ray peaks from 2θ = 3.1° to 70°, simulated for a wavelength of 1.5406 Å and lines 0.12° wide, each given by the reflection that adds the most at its top, and how far the learned potential's own cell would shift that
| h k l | d (Å) | 2θ (°) | Peak's height (highest = 100) | Shift in 2θ (°) |
| --- | --- | --- | --- | --- |
| 0 1 0 | 8.553 | 10.33 | 100 | −0.06 |
| 2 0 −1 | 4.571 | 19.40 | 33 | −0.24 |
| −2 1 1 | 4.299 | 20.64 | 56 | −0.36 |
| 1 2 −1 | 3.849 | 23.09 | 39 | −0.06 |
| 1 −1 2 | 3.551 | 25.06 | 42 | −0.16 |
| 1 −2 2 | 3.336 | 26.70 | 41 | −0.22 |

Mean square displacements in S74 at 300 K, in the learned potential (Å²)
| C | F | Na | Si | Mn | Se | Pt | Pb |
| --- | --- | --- | --- | --- | --- | --- | --- |
| 0.0305 | 0.0309 | 0.0263 | 0.0123 | 0.0136 | 0.0180 | 0.0143 | 0.0167 |

Limits and warnings
Texture, absorption, anomalous scattering and diffuse scattering are left out.
The neutron pattern is the nuclei's alone, with no magnetic lines.
With the force constants interpolated between the supercell's own wave vectors, S74 has imaginary modes down to 0.19i THz, which are left out of any sum that meets them. At q = (−1/10, −1/10, 1/10) in the conventional cell's reciprocal axes, interpolation gives 0.19i THz, and a supercell that holds that wave vector gives 0.22 THz. So that mode is an artefact of the interpolation.
In S74 63% of the rms force at 600 K isn't harmonic, so its values at that temperature and above are rough.
For Na in S74 64% of the rms force isn't harmonic at 300 K, so that element's motion is rough from there.
No separate long-range electric term is added to the phonons, so the splitting of longitudinal from transverse optical modes is missing at Γ and rough near it.
Fluorescence from Mn would raise the background at this wavelength (copper Kα₁).




Further known sources of error: the mesh of k-points or wave vectors.